# A search for the whole electrode reaction for S1: LiSn2Pd2Cl9

Its self-consistent runs, the preliminary ones and those for corrections included. Energies and band edges depend on the cutoff and k-points, and different programs and functionals share no zero
| Program | Functional | Cutoff (eV) | Cell | Å³/atom | k-points | Energy (eV) | Pressure (GPa) | Largest force (eV/Å) |
| --- | --- | --- | --- | --- | --- | --- | --- | --- |
| VASP | r2scan+rvv10 (spin) | 500 | Pd2Cl4 | 23.257 | 14 | −69.23004 |  | 0.0046 |
| VASP | r2scan+rvv10 | 600 | Pd2Cl4 | 21.706 | 14 | −69.29580 | −0.017 | 0.0032 |
| VASP | r2scan+rvv10 | 600 | Pd2Cl4 | 21.706 | 64 | −69.29589 | 0.092 | 0.0048 |
| VASP | r2scan+rvv10 | 600 | Pd2Cl4 | 21.706 | 52 | −69.29586 | 0.091 | 0.0048 |
| VASP | r2scan+rvv10 (spin) | 500 | Sn4Cl16 | 35.209 | 6 | −212.02109 |  | 0.0291 |
| VASP | r2scan+rvv10 | 600 | Sn4Cl16 | 30.026 | 4 | −212.37461 | −0.039 | 0.0073 |
| VASP | r2scan+rvv10 | 600 | Sn4Cl16 | 29.821 | 5 | −212.38299 | −0.001 | 0.0052 |
| VASP | r2scan+rvv10 | 600 | Sn4Cl16 | 29.821 | 14 | −212.38515 | 0.055 | 0.0047 |
| VASP | r2scan+rvv10 (spin) | 500 | Sn1Pd3 | 16.046 | 10 | −89.52990 |  | 0.0000 |
| VASP | r2scan+rvv10 | 600 | Sn1Pd3 | 15.871 | 10 | −89.56018 | 0.039 | 0.0000 |
| VASP | r2scan+rvv10 (spin) | 500 | Sn1Pd3 | 15.871 | 28 | −89.56654 |  | 0.0000 |
| VASP | r2scan+rvv10 | 500 | Sn1Pd3 | 15.871 | 28 | −89.56654 |  | 0.0000 |
| VASP | r2scan+rvv10 | 600 | Sn1Pd3 | 15.871 | 84 | −89.60040 | −0.164 | 0.0000 |
| VASP | r2scan+rvv10 (spin) | 500 | Sn1Li2Cl6 | 22.368 | 7 | −81.56321 |  | 0.0096 |
| VASP | r2scan+rvv10 | 600 | Sn1Li2Cl6 | 22.362 | 7 | −81.58458 | 0.012 | 0.0019 |
| VASP | r2scan+rvv10 | 600 | Sn1Li2Cl6 | 22.362 | 19 | −81.58543 | 0.081 | 0.0025 |
| VASP | r2scan+rvv10 (spin) | 500 | Li1Cl1 | 16.998 | 10 | −14.03082 |  | 0.0000 |
| VASP | r2scan+rvv10 | 600 | Li1Cl1 | 16.451 | 10 | −14.03993 | −0.006 | 0.0000 |
| VASP | r2scan+rvv10 | 600 | Li1Cl1 | 16.451 | 35 | −14.04104 | 0.012 | 0.0000 |
| VASP | r2scan+rvv10 (spin) | 500 | Li2Pd1 | 13.641 | 20 | −30.06655 |  | 0.0000 |
| VASP | r2scan+rvv10 | 600 | Li2Pd1 | 13.631 | 25 | −30.12245 | 0.042 | 0.0000 |
| VASP | r2scan+rvv10 (spin) | 500 | Li2Pd1 | 13.631 | 70 | −30.10311 |  | 0.0000 |
| VASP | r2scan+rvv10 | 500 | Li2Pd1 | 13.631 | 70 | −30.10311 |  | 0.0000 |
| VASP | r2scan+rvv10 | 600 | Li2Pd1 | 13.631 | 231 | −30.13179 | −0.153 | 0.0000 |
| VASP | r2scan+rvv10 (spin) | 500 | Li30Sn8 | 18.597 | 3 | −331.44023 |  | 0.0499 |
| VASP | r2scan+rvv10 | 600 | Li30Sn8 | 18.611 | 4 | −331.71200 | 0.066 | 0.0054 |
| VASP | r2scan+rvv10 | 600 | Li30Sn8 | 18.611 | 8 | −331.67468 | −0.029 | 0.0121 |
| VASP | r2scan+rvv10 (spin) | 500 | Li5Pd2 | 14.166 | 8 | −64.14730 |  | 0.1464 |
| VASP | r2scan+rvv10 (spin) | 600 | Li5Pd2 | 14.169 | 16 | −64.31859 | −0.000 | 0.0097 |
| VASP | r2scan+rvv10 (spin) | 600 | Li5Pd2 | 14.164 | 16 | −64.31853 | 0.006 | 0.0096 |
| VASP | r2scan+rvv10 | 600 | Li5Pd2 | 14.169 | 58 | −64.30122 | −0.049 | 0.0101 |
| VASP | r2scan+rvv10 (spin) | 500 | Li4Sn1 | 17.809 | 13 | −42.44483 |  | 0.0287 |
| VASP | r2scan+rvv10 (spin) | 600 | Li4Sn1 | 17.816 | 16 | −42.48800 | −0.004 | 0.0105 |
| VASP | r2scan+rvv10 | 500 | Li4Sn1 | 17.816 | 40 | −42.46707 |  | 0.0624 |
| VASP | r2scan+rvv10 (spin) | 500 | Li4Sn1 | 17.816 | 40 | −42.46707 |  | 0.0625 |
| VASP | r2scan+rvv10 (spin) | 600 | Li4Sn1 | 17.816 | 72 | −42.46819 | −0.093 | 0.0496 |
| VASP | r2scan+rvv10 (spin) | 500 | Li8Sn2Pd2 | 15.510 | 10 | −128.44056 |  | 0.2482 |
| VASP | r2scan+rvv10 | 600 | Li8Sn2Pd2 | 15.761 | 16 | −128.53889 | −0.070 | 0.0321 |
| VASP | r2scan+rvv10 | 600 | Li8Sn2Pd2 | 15.761 | 51 | −128.49489 | −0.139 | 0.0190 |
| VASP | r2scan+rvv10 (spin) | 500 | Li14Sn4 | 17.565 | 8 | −161.37037 |  | 0.0787 |
| VASP | r2scan+rvv10 | 600 | Li14Sn4 | 17.580 | 11 | −161.52175 | 0.005 | 0.0243 |
| VASP | r2scan+rvv10 | 600 | Li14Sn4 | 17.580 | 33 | −161.52745 | −0.131 | 0.0591 |
| VASP | r2scan+rvv10 (spin) | 500 | Li6Sn2Pd4 | 15.314 | 12 | −163.45813 |  | 0.0722 |
| VASP | r2scan+rvv10 | 600 | Li6Sn2Pd4 | 15.144 | 16 | −163.41488 | −0.135 | 0.0217 |
| VASP | r2scan+rvv10 (spin) | 500 | Li6Sn2Pd4 | 15.144 | 42 | −163.33996 |  | 0.0906 |
| VASP | r2scan+rvv10 | 500 | Li6Sn2Pd4 | 15.144 | 42 | −163.33997 |  | 0.0945 |
| VASP | r2scan+rvv10 | 600 | Li6Sn2Pd4 | 15.144 | 88 | −163.41078 | −0.140 | 0.0775 |
| VASP | r2scan+rvv10 (spin) | 500 | Li2Sn1Pd1 | 15.806 | 8 | −55.79595 |  | 0.0000 |
| VASP | r2scan+rvv10 | 600 | Li2Sn1Pd1 | 15.728 | 10 | −55.79934 | −0.012 | 0.0000 |
| VASP | r2scan+rvv10 | 600 | Li2Sn1Pd1 | 15.728 | 72 | −55.84186 | 0.014 | 0.0000 |
